# A search for the voltage window for S2: Si3Ge3C10Se2S2N20F20

Its self-consistent runs, the preliminary ones and those for corrections included. Energies and band edges depend on the cutoff and k-points, and different programs and functionals share no zero
| Program | Functional | Cutoff (eV) | Cell | Å³/atom | k-points | Energy (eV) | Pressure (GPa) | Largest force (eV/Å) |
| --- | --- | --- | --- | --- | --- | --- | --- | --- |
| VASP | r2scan+rvv10 (spin) | 500 | N4 | 22.291 | 15 | −36.05273 |  | 0.8849 |
| VASP | r2scan+rvv10 | 600 | N4 | 20.298 | 9 | −36.10098 | 0.019 | 0.0264 |
| VASP | r2scan+rvv10 | 600 | N4 | 20.020 | 9 | −36.10134 | 0.048 | 0.0305 |
| VASP | r2scan+rvv10 | 600 | N4 | 20.020 | 39 | −36.10165 | −0.016 | 0.0299 |
| VASP | r2scan+rvv10 (spin) | 500 | Ge2F8 | 12.204 | 14 | −74.95175 |  | 0.1596 |
| VASP | r2scan+rvv10 | 600 | Ge2F8 | 11.506 | 12 | −74.97485 | 0.079 | 0.0029 |
| VASP | r2scan+rvv10 | 600 | Ge2F8 | 11.506 | 42 | −74.97567 | 0.035 | 0.0038 |
| VASP | r2scan+rvv10 (spin) | 500 | Si1F4 | 17.475 | 8 | −36.79527 |  | 0.0254 |
| VASP | r2scan+rvv10 | 600 | Si1F4 | 14.416 | 7 | −36.85606 | 0.001 | 0.0049 |
| VASP | r2scan+rvv10 | 600 | Si1F4 | 14.459 | 8 | −36.85616 | −0.000 | 0.0004 |
| VASP | r2scan+rvv10 | 600 | Si1F4 | 14.459 | 20 | −36.85610 | −0.087 | 0.0003 |
| VASP | r2scan+rvv10 (spin) | 500 | Ge2S4 | 24.378 | 8 | −60.55473 |  | 0.0582 |
| VASP | r2scan+rvv10 | 600 | Ge2S4 | 23.320 | 6 | −60.57655 | 0.040 | 0.0013 |
| VASP | r2scan+rvv10 | 600 | Ge2S4 | 23.320 | 22 | −60.57772 | 0.098 | 0.0071 |
| VASP | r2scan+rvv10 (spin) | 500 | Ge1F4 | 15.865 | 8 | −37.29475 |  | 0.1978 |
| VASP | r2scan+rvv10 | 600 | Ge1F4 | 14.602 | 7 | −37.30974 | −0.041 | 0.0002 |
| VASP | r2scan+rvv10 | 600 | Ge1F4 | 14.602 | 20 | −37.30936 | −0.008 | 0.0012 |
| VASP | r2scan+rvv10 (spin) | 500 | Ge2Se4 | 28.101 | 6 | −85.32392 |  | 0.0146 |
| VASP | r2scan+rvv10 | 600 | Ge2Se4 | 28.296 | 5 | −85.18524 | 0.009 | 0.0044 |
| VASP | r2scan+rvv10 | 600 | Ge2Se4 | 28.296 | 18 | −85.31183 | −0.187 | 0.1117 |
| VASP | r2scan+rvv10 (spin) | 500 | Li4Ge2F12 | 10.083 | 9 | −130.85575 |  | 0.1045 |
| VASP | r2scan+rvv10 | 600 | Li4Ge2F12 | 9.956 | 6 | −130.85676 | −0.019 | 0.0330 |
| VASP | r2scan+rvv10 | 600 | Li4Ge2F12 | 9.956 | 24 | −130.85762 | −0.226 | 0.0330 |
| VASP | r2scan+rvv10 (spin) | 500 | Li6Si3F18 | 9.631 | 10 | −193.22215 |  | 0.0430 |
| VASP | r2scan+rvv10 | 600 | Li6Si3F18 | 9.460 | 6 | −193.21027 | −0.025 | 0.0088 |
| VASP | r2scan+rvv10 | 600 | Li6Si3F18 | 9.460 | 19 | −193.21031 | −0.156 | 0.0083 |
